# Tests for magnetic moments: LiAgH2O2

The nominal charges in LiAgH2O2 are Li +1, Ag +1, H +1 and O -2.

Our DFT code, spin-polarised r²SCAN, polymorph S1, seeded moments: parallel (some lines and columns)
Crystal: 12 atoms, lattice volume = 115.433 Å³
Starting moments: Σ|m| = 12 μB on 12 of 12 sites
SCF iter   1: F=-17951.470644 eV  dr2=1.38e1  M=0.000 μB ∫|m|=1.116 μB
SCF iter   2: F=-17957.284467 eV  dr2=4.27e0  M=0.000 μB ∫|m|=0.811 μB
SCF iter  10: F=-17959.513869 eV  dr2=4.10e-5  M=0.000 μB ∫|m|=0.019 μB
SCF iter  18: F=-17959.513986 eV  dr2=7.16e-12  M=0.000 μB ∫|m|=0.000 μB
SCF converged after 18 iterations
Magnetization: 0.0000 μB (36.0000 up, 36.0000 down)
Absolute magnetization: 0.0000 μB (∫|ρ↑−ρ↓|, with the PAW one-centre terms)
E sigma→0 (E₀):  -17959.513986 eV

Our DFT code, spin-polarised r²SCAN, polymorph S1, seeded moments: opposed 1 (some lines and columns)
Crystal: 12 atoms, lattice volume = 115.433 Å³
Starting moments: Σ|m| = 12 μB on 12 of 12 sites
SCF iter   1: F=-17951.272748 eV  dr2=1.34e1  M=0.000 μB ∫|m|=1.918 μB
SCF iter   2: F=-17957.029091 eV  dr2=4.18e0  M=0.000 μB ∫|m|=1.563 μB
SCF iter  10: F=-17959.513498 eV  dr2=3.12e-5  M=0.000 μB ∫|m|=0.053 μB
SCF iter  18: F=-17959.513986 eV  dr2=6.49e-12  M=0.000 μB ∫|m|=0.000 μB
SCF converged after 18 iterations
Magnetization: 0.0000 μB (36.0000 up, 36.0000 down)
Absolute magnetization: 0.0000 μB (∫|ρ↑−ρ↓|, with the PAW one-centre terms)
E sigma→0 (E₀):  -17959.513986 eV

Our DFT code, spin-polarised r²SCAN, polymorph S1, seeded moments: opposed 2 (some lines and columns)
Crystal: 12 atoms, lattice volume = 115.433 Å³
Starting moments: Σ|m| = 12 μB on 12 of 12 sites
SCF iter   1: F=-17951.179404 eV  dr2=1.37e1  M=0.000 μB ∫|m|=1.618 μB
SCF iter   2: F=-17957.111032 eV  dr2=4.21e0  M=0.000 μB ∫|m|=1.267 μB
SCF iter  10: F=-17959.513495 eV  dr2=1.83e-5  M=0.000 μB ∫|m|=0.047 μB
SCF iter  18: F=-17959.513986 eV  dr2=6.10e-12  M=0.000 μB ∫|m|=0.000 μB
SCF converged after 18 iterations
Magnetization: 0.0000 μB (36.0000 up, 36.0000 down)
Absolute magnetization: 0.0000 μB (∫|ρ↑−ρ↓|, with the PAW one-centre terms)
E sigma→0 (E₀):  -17959.513986 eV

Our DFT code, spin-polarised r²SCAN, polymorph F1-7, seeded moments: parallel (some lines and columns)
Crystal: 36 atoms, lattice volume = 342.327 Å³
Starting moments: Σ|m| = 36 μB on 36 of 36 sites
SCF iter   1: F=-53854.615118 eV  dr2=4.06e1  M=0.000 μB ∫|m|=3.357 μB
SCF iter   2: F=-53871.846827 eV  dr2=1.26e1  M=0.000 μB ∫|m|=2.433 μB
SCF iter  10: F=-53878.391835 eV  dr2=1.20e-4  M=0.000 μB ∫|m|=0.064 μB
SCF iter  18: F=-53878.392238 eV  dr2=2.15e-11  M=0.000 μB ∫|m|=0.000 μB
SCF converged after 18 iterations
Magnetization: 0.0000 μB (108.0000 up, 108.0000 down)
Absolute magnetization: 0.0000 μB (∫|ρ↑−ρ↓|, with the PAW one-centre terms)
E sigma→0 (E₀):  -53878.392238 eV

Our DFT code, spin-polarised r²SCAN, polymorph F1-7, seeded moments: opposed 1 (some lines and columns)
Crystal: 36 atoms, lattice volume = 342.327 Å³
Starting moments: Σ|m| = 36 μB on 36 of 36 sites
SCF iter   1: F=-53853.840019 eV  dr2=3.99e1  M=0.000 μB ∫|m|=5.804 μB
SCF iter   2: F=-53871.099832 eV  dr2=1.23e1  M=0.000 μB ∫|m|=4.689 μB
SCF iter  10: F=-53878.391356 eV  dr2=6.08e-5  M=0.000 μB ∫|m|=0.116 μB
SCF iter  19: F=-53878.392238 eV  dr2=6.87e-12  M=0.000 μB ∫|m|=0.000 μB
SCF converged after 19 iterations
Magnetization: 0.0000 μB (108.0000 up, 108.0000 down)
Absolute magnetization: 0.0000 μB (∫|ρ↑−ρ↓|, with the PAW one-centre terms)
E sigma→0 (E₀):  -53878.392238 eV

Our DFT code, spin-polarised r²SCAN, polymorph F1-7, seeded moments: opposed 2 (some lines and columns)
Crystal: 36 atoms, lattice volume = 342.327 Å³
Starting moments: Σ|m| = 36 μB on 36 of 36 sites
SCF iter   1: F=-53853.591309 eV  dr2=4.05e1  M=0.000 μB ∫|m|=4.860 μB
SCF iter   2: F=-53871.269078 eV  dr2=1.24e1  M=0.000 μB ∫|m|=3.790 μB
SCF iter  10: F=-53878.391368 eV  dr2=3.94e-5  M=0.000 μB ∫|m|=0.098 μB
SCF iter  19: F=-53878.392238 eV  dr2=4.87e-12  M=0.000 μB ∫|m|=0.000 μB
SCF converged after 19 iterations
Magnetization: 0.0000 μB (108.0000 up, 108.0000 down)
Absolute magnetization: 0.0000 μB (∫|ρ↑−ρ↓|, with the PAW one-centre terms)
E sigma→0 (E₀):  -53878.392238 eV

Our DFT code, spin-polarised r²SCAN, polymorph F2 (state F2-1), seeded moments: parallel (some lines and columns)
Crystal: 48 atoms, lattice volume = 472.456 Å³
Starting moments: Σ|m| = 48 μB on 48 of 48 sites
SCF iter   1: F=-71805.581468 eV  dr2=5.56e1  M=0.000 μB ∫|m|=4.439 μB
SCF iter   2: F=-71828.967382 eV  dr2=1.73e1  M=0.000 μB ∫|m|=3.228 μB
SCF iter  10: F=-71837.877361 eV  dr2=1.63e-4  M=0.000 μB ∫|m|=0.078 μB
SCF iter  18: F=-71837.877847 eV  dr2=2.76e-11  M=0.000 μB ∫|m|=0.000 μB
SCF converged after 18 iterations
Magnetization: 0.0000 μB (144.0000 up, 144.0000 down)
Absolute magnetization: 0.0000 μB (∫|ρ↑−ρ↓|, with the PAW one-centre terms)
E sigma→0 (E₀):  -71837.877847 eV

Our DFT code, spin-polarised r²SCAN, polymorph F2 (state F2-1), seeded moments: opposed 1 (some lines and columns)
Crystal: 48 atoms, lattice volume = 472.456 Å³
Starting moments: Σ|m| = 48 μB on 48 of 48 sites
SCF iter   1: F=-71804.774324 eV  dr2=5.46e1  M=0.000 μB ∫|m|=7.256 μB
SCF iter   2: F=-71828.055760 eV  dr2=1.70e1  M=0.000 μB ∫|m|=5.827 μB
SCF iter  10: F=-71837.875556 eV  dr2=7.58e-5  M=0.000 μB ∫|m|=0.212 μB
SCF iter  19: F=-71837.877847 eV  dr2=1.12e-11  M=0.000 μB ∫|m|=0.000 μB
SCF converged after 19 iterations
Magnetization: 0.0000 μB (144.0000 up, 144.0000 down)
Absolute magnetization: 0.0000 μB (∫|ρ↑−ρ↓|, with the PAW one-centre terms)
E sigma→0 (E₀):  -71837.877847 eV

Our DFT code, spin-polarised r²SCAN, polymorph F2 (state F2-1), seeded moments: opposed 2 (some lines and columns)
Crystal: 48 atoms, lattice volume = 472.456 Å³
Starting moments: Σ|m| = 48 μB on 48 of 48 sites
SCF iter   1: F=-71804.557399 eV  dr2=5.51e1  M=0.000 μB ∫|m|=6.585 μB
SCF iter   2: F=-71828.282616 eV  dr2=1.70e1  M=0.000 μB ∫|m|=5.167 μB
SCF iter  10: F=-71837.875412 eV  dr2=5.33e-5  M=0.000 μB ∫|m|=0.205 μB
SCF iter  19: F=-71837.877847 eV  dr2=1.43e-11  M=0.000 μB ∫|m|=0.000 μB
SCF converged after 19 iterations
Magnetization: 0.0000 μB (144.0000 up, 144.0000 down)
Absolute magnetization: 0.0000 μB (∫|ρ↑−ρ↓|, with the PAW one-centre terms)
E sigma→0 (E₀):  -71837.877847 eV

Our DFT code, spin-polarised r²SCAN, polymorph S10, seeded moments: parallel (some lines and columns)
Crystal: 24 atoms, lattice volume = 221.253 Å³
Starting moments: Σ|m| = 24 μB on 24 of 24 sites
SCF iter   1: F=-35903.962150 eV  dr2=2.52e1  M=0.000 μB ∫|m|=2.206 μB
SCF iter   2: F=-35914.919318 eV  dr2=7.58e0  M=0.000 μB ∫|m|=1.596 μB
SCF iter  10: F=-35918.975914 eV  dr2=7.78e-5  M=0.000 μB ∫|m|=0.034 μB
SCF iter  18: F=-35918.976111 eV  dr2=8.29e-12  M=0.000 μB ∫|m|=0.000 μB
SCF converged after 18 iterations
Magnetization: 0.0000 μB (72.0000 up, 72.0000 down)
Absolute magnetization: 0.0000 μB (∫|ρ↑−ρ↓|, with the PAW one-centre terms)
E sigma→0 (E₀):  -35918.976111 eV

Our DFT code, spin-polarised r²SCAN, polymorph S10, seeded moments: opposed 1 (some lines and columns)
Crystal: 24 atoms, lattice volume = 221.253 Å³
Starting moments: Σ|m| = 24 μB on 24 of 24 sites
SCF iter   1: F=-35903.407802 eV  dr2=2.47e1  M=0.000 μB ∫|m|=3.958 μB
SCF iter   2: F=-35914.381549 eV  dr2=7.42e0  M=0.000 μB ∫|m|=3.217 μB
SCF iter  10: F=-35918.975685 eV  dr2=9.31e-5  M=0.000 μB ∫|m|=0.064 μB
SCF iter  19: F=-35918.976111 eV  dr2=3.49e-12  M=0.000 μB ∫|m|=0.000 μB
SCF converged after 19 iterations
Magnetization: 0.0000 μB (72.0000 up, 72.0000 down)
Absolute magnetization: 0.0000 μB (∫|ρ↑−ρ↓|, with the PAW one-centre terms)
E sigma→0 (E₀):  -35918.976111 eV

Our DFT code, spin-polarised r²SCAN, polymorph S10, seeded moments: opposed 2 (some lines and columns)
Crystal: 24 atoms, lattice volume = 221.253 Å³
Starting moments: Σ|m| = 24 μB on 24 of 24 sites
SCF iter   1: F=-35903.144535 eV  dr2=2.51e1  M=0.000 μB ∫|m|=3.552 μB
SCF iter   2: F=-35914.438467 eV  dr2=7.46e0  M=0.000 μB ∫|m|=2.813 μB
SCF iter  10: F=-35918.975543 eV  dr2=4.29e-5  M=0.000 μB ∫|m|=0.073 μB
SCF iter  19: F=-35918.976111 eV  dr2=3.98e-12  M=0.000 μB ∫|m|=0.000 μB
SCF converged after 19 iterations
Magnetization: 0.0000 μB (72.0000 up, 72.0000 down)
Absolute magnetization: 0.0000 μB (∫|ρ↑−ρ↓|, with the PAW one-centre terms)
E sigma→0 (E₀):  -35918.976111 eV

Our DFT code, spin-polarised r²SCAN, polymorph S19, seeded moments: parallel (some lines and columns)
Crystal: 24 atoms, lattice volume = 227.786 Å³
Starting moments: Σ|m| = 24 μB on 24 of 24 sites
SCF iter   1: F=-35903.597868 eV  dr2=2.63e1  M=0.000 μB ∫|m|=2.209 μB
SCF iter   2: F=-35914.750108 eV  dr2=8.14e0  M=0.000 μB ∫|m|=1.597 μB
SCF iter  10: F=-35918.948416 eV  dr2=7.89e-5  M=0.000 μB ∫|m|=0.039 μB
SCF iter  18: F=-35918.948648 eV  dr2=4.55e-12  M=0.000 μB ∫|m|=0.000 μB
SCF converged after 18 iterations
Magnetization: 0.0000 μB (72.0000 up, 72.0000 down)
Absolute magnetization: 0.0000 μB (∫|ρ↑−ρ↓|, with the PAW one-centre terms)
E sigma→0 (E₀):  -35918.948648 eV

Our DFT code, spin-polarised r²SCAN, polymorph S19, seeded moments: opposed 1 (some lines and columns)
Crystal: 24 atoms, lattice volume = 227.786 Å³
Starting moments: Σ|m| = 24 μB on 24 of 24 sites
SCF iter   1: F=-35903.008587 eV  dr2=2.59e1  M=0.000 μB ∫|m|=3.897 μB
SCF iter   2: F=-35914.195153 eV  dr2=7.99e0  M=0.000 μB ∫|m|=3.183 μB
SCF iter  10: F=-35918.947809 eV  dr2=4.81e-5  M=0.000 μB ∫|m|=0.091 μB
SCF iter  18: F=-35918.948648 eV  dr2=1.01e-11  M=0.000 μB ∫|m|=0.000 μB
SCF converged after 18 iterations
Magnetization: 0.0000 μB (72.0000 up, 72.0000 down)
Absolute magnetization: 0.0000 μB (∫|ρ↑−ρ↓|, with the PAW one-centre terms)
E sigma→0 (E₀):  -35918.948648 eV

Our DFT code, spin-polarised r²SCAN, polymorph S19, seeded moments: opposed 2 (some lines and columns)
Crystal: 24 atoms, lattice volume = 227.786 Å³
Starting moments: Σ|m| = 24 μB on 24 of 24 sites
SCF iter   1: F=-35902.930063 eV  dr2=2.61e1  M=0.000 μB ∫|m|=3.360 μB
SCF iter   2: F=-35914.369962 eV  dr2=8.00e0  M=0.000 μB ∫|m|=2.666 μB
SCF iter  10: F=-35918.947662 eV  dr2=4.04e-5  M=0.000 μB ∫|m|=0.095 μB
SCF iter  19: F=-35918.948648 eV  dr2=2.79e-12  M=0.000 μB ∫|m|=0.000 μB
SCF converged after 19 iterations
Magnetization: 0.0000 μB (72.0000 up, 72.0000 down)
Absolute magnetization: 0.0000 μB (∫|ρ↑−ρ↓|, with the PAW one-centre terms)
E sigma→0 (E₀):  -35918.948648 eV

Our DFT code, spin-polarised r²SCAN, polymorph S24, seeded moments: parallel (some lines and columns)
Crystal: 24 atoms, lattice volume = 227.279 Å³
Starting moments: Σ|m| = 24 μB on 24 of 24 sites
SCF iter   1: F=-35903.412030 eV  dr2=2.65e1  M=0.000 μB ∫|m|=2.207 μB
SCF iter   2: F=-35914.685673 eV  dr2=8.17e0  M=0.000 μB ∫|m|=1.596 μB
SCF iter  10: F=-35918.929098 eV  dr2=7.77e-5  M=0.000 μB ∫|m|=0.040 μB
SCF iter  18: F=-35918.929343 eV  dr2=4.93e-12  M=0.000 μB ∫|m|=0.000 μB
SCF converged after 18 iterations
Magnetization: 0.0000 μB (72.0000 up, 72.0000 down)
Absolute magnetization: 0.0000 μB (∫|ρ↑−ρ↓|, with the PAW one-centre terms)
E sigma→0 (E₀):  -35918.929343 eV

Our DFT code, spin-polarised r²SCAN, polymorph S24, seeded moments: opposed 1 (some lines and columns)
Crystal: 24 atoms, lattice volume = 227.279 Å³
Starting moments: Σ|m| = 24 μB on 24 of 24 sites
SCF iter   1: F=-35902.810028 eV  dr2=2.61e1  M=0.000 μB ∫|m|=3.899 μB
SCF iter   2: F=-35914.135397 eV  dr2=8.02e0  M=0.000 μB ∫|m|=3.181 μB
SCF iter  10: F=-35918.928797 eV  dr2=5.35e-5  M=0.000 μB ∫|m|=0.073 μB
SCF iter  19: F=-35918.929343 eV  dr2=3.64e-12  M=0.000 μB ∫|m|=0.000 μB
SCF converged after 19 iterations
Magnetization: 0.0000 μB (72.0000 up, 72.0000 down)
Absolute magnetization: 0.0000 μB (∫|ρ↑−ρ↓|, with the PAW one-centre terms)
E sigma→0 (E₀):  -35918.929343 eV

Our DFT code, spin-polarised r²SCAN, polymorph S24, seeded moments: opposed 2 (some lines and columns)
Crystal: 24 atoms, lattice volume = 227.279 Å³
Starting moments: Σ|m| = 24 μB on 24 of 24 sites
SCF iter   1: F=-35902.536882 eV  dr2=2.65e1  M=0.000 μB ∫|m|=3.359 μB
SCF iter   2: F=-35914.254662 eV  dr2=8.04e0  M=0.000 μB ∫|m|=2.641 μB
SCF iter  10: F=-35918.928547 eV  dr2=2.30e-5  M=0.000 μB ∫|m|=0.082 μB
SCF iter  19: F=-35918.929343 eV  dr2=8.42e-12  M=0.000 μB ∫|m|=0.000 μB
SCF converged after 19 iterations
Magnetization: 0.0000 μB (72.0000 up, 72.0000 down)
Absolute magnetization: 0.0000 μB (∫|ρ↑−ρ↓|, with the PAW one-centre terms)
E sigma→0 (E₀):  -35918.929343 eV

Our DFT code, spin-polarised r²SCAN, polymorph S3, seeded moments: parallel (some lines and columns)
Crystal: 24 atoms, lattice volume = 228.789 Å³
Starting moments: Σ|m| = 24 μB on 24 of 24 sites
SCF iter   1: F=-35903.487887 eV  dr2=2.66e1  M=0.000 μB ∫|m|=2.239 μB
SCF iter   2: F=-35914.698682 eV  dr2=8.31e0  M=0.000 μB ∫|m|=1.629 μB
SCF iter  10: F=-35919.007634 eV  dr2=7.94e-5  M=0.000 μB ∫|m|=0.038 μB
SCF iter  18: F=-35919.007861 eV  dr2=8.79e-12  M=0.000 μB ∫|m|=0.000 μB
SCF converged after 18 iterations
Magnetization: 0.0000 μB (72.0000 up, 72.0000 down)
Absolute magnetization: 0.0000 μB (∫|ρ↑−ρ↓|, with the PAW one-centre terms)
E sigma→0 (E₀):  -35919.007861 eV

Our DFT code, spin-polarised r²SCAN, polymorph S3, seeded moments: opposed 1 (some lines and columns)
Crystal: 24 atoms, lattice volume = 228.789 Å³
Starting moments: Σ|m| = 24 μB on 24 of 24 sites
SCF iter   1: F=-35903.028143 eV  dr2=2.60e1  M=0.000 μB ∫|m|=3.915 μB
SCF iter   2: F=-35914.160011 eV  dr2=8.13e0  M=0.000 μB ∫|m|=3.197 μB
SCF iter  10: F=-35919.007011 eV  dr2=6.81e-5  M=0.000 μB ∫|m|=0.097 μB
SCF iter  19: F=-35919.007861 eV  dr2=7.05e-12  M=0.000 μB ∫|m|=0.000 μB
SCF converged after 19 iterations
Magnetization: 0.0000 μB (72.0000 up, 72.0000 down)
Absolute magnetization: 0.0000 μB (∫|ρ↑−ρ↓|, with the PAW one-centre terms)
E sigma→0 (E₀):  -35919.007861 eV

Our DFT code, spin-polarised r²SCAN, polymorph S3, seeded moments: opposed 2 (some lines and columns)
Crystal: 24 atoms, lattice volume = 228.789 Å³
Starting moments: Σ|m| = 24 μB on 24 of 24 sites
SCF iter   1: F=-35902.936228 eV  dr2=2.63e1  M=0.000 μB ∫|m|=3.362 μB
SCF iter   2: F=-35914.309224 eV  dr2=8.17e0  M=0.000 μB ∫|m|=2.667 μB
SCF iter  10: F=-35919.006864 eV  dr2=3.17e-5  M=0.000 μB ∫|m|=0.096 μB
SCF iter  19: F=-35919.007861 eV  dr2=4.94e-12  M=0.000 μB ∫|m|=0.000 μB
SCF converged after 19 iterations
Magnetization: 0.0000 μB (72.0000 up, 72.0000 down)
Absolute magnetization: 0.0000 μB (∫|ρ↑−ρ↓|, with the PAW one-centre terms)
E sigma→0 (E₀):  -35919.007861 eV

Our DFT code, spin-polarised r²SCAN, polymorph S33, seeded moments: parallel (some lines and columns)
Crystal: 48 atoms, lattice volume = 447.218 Å³
Starting moments: Σ|m| = 48 μB on 48 of 48 sites
SCF iter   1: F=-71808.039467 eV  dr2=5.04e1  M=0.000 μB ∫|m|=4.451 μB
SCF iter   2: F=-71829.724921 eV  dr2=1.53e1  M=0.000 μB ∫|m|=3.232 μB
SCF iter  10: F=-71837.838012 eV  dr2=1.57e-4  M=0.000 μB ∫|m|=0.076 μB
SCF iter  18: F=-71837.838475 eV  dr2=2.20e-11  M=0.000 μB ∫|m|=0.000 μB
SCF converged after 18 iterations
Magnetization: 0.0000 μB (144.0000 up, 144.0000 down)
Absolute magnetization: 0.0000 μB (∫|ρ↑−ρ↓|, with the PAW one-centre terms)
E sigma→0 (E₀):  -71837.838475 eV

Our DFT code, spin-polarised r²SCAN, polymorph S33, seeded moments: opposed 1 (some lines and columns)
Crystal: 48 atoms, lattice volume = 447.218 Å³
Starting moments: Σ|m| = 48 μB on 48 of 48 sites
SCF iter   1: F=-71806.743016 eV  dr2=4.97e1  M=0.000 μB ∫|m|=7.547 μB
SCF iter   2: F=-71828.693540 eV  dr2=1.50e1  M=0.000 μB ∫|m|=6.070 μB
SCF iter  10: F=-71837.837118 eV  dr2=1.06e-4  M=0.000 μB ∫|m|=0.162 μB
SCF iter  19: F=-71837.838475 eV  dr2=8.29e-12  M=0.000 μB ∫|m|=0.000 μB
SCF converged after 19 iterations
Magnetization: 0.0000 μB (144.0000 up, 144.0000 down)
Absolute magnetization: 0.0000 μB (∫|ρ↑−ρ↓|, with the PAW one-centre terms)
E sigma→0 (E₀):  -71837.838475 eV

Our DFT code, spin-polarised r²SCAN, polymorph S33, seeded moments: opposed 2 (some lines and columns)
Crystal: 48 atoms, lattice volume = 447.218 Å³
Starting moments: Σ|m| = 48 μB on 48 of 48 sites
SCF iter   1: F=-71806.465042 eV  dr2=5.04e1  M=0.000 μB ∫|m|=6.278 μB
SCF iter   2: F=-71829.061076 eV  dr2=1.51e1  M=0.000 μB ∫|m|=4.876 μB
SCF iter  10: F=-71837.836751 eV  dr2=6.21e-5  M=0.000 μB ∫|m|=0.171 μB
SCF iter  19: F=-71837.838475 eV  dr2=1.20e-11  M=0.000 μB ∫|m|=0.000 μB
SCF converged after 19 iterations
Magnetization: 0.0000 μB (144.0000 up, 144.0000 down)
Absolute magnetization: 0.0000 μB (∫|ρ↑−ρ↓|, with the PAW one-centre terms)
E sigma→0 (E₀):  -71837.838475 eV

Our DFT code, spin-polarised r²SCAN, polymorph S420, seeded moments: parallel (some lines and columns)
Crystal: 24 atoms, lattice volume = 227.684 Å³
Starting moments: Σ|m| = 24 μB on 24 of 24 sites
SCF iter   1: F=-35903.674505 eV  dr2=2.56e1  M=0.000 μB ∫|m|=2.219 μB
SCF iter   2: F=-35914.617980 eV  dr2=7.73e0  M=0.000 μB ∫|m|=1.608 μB
SCF iter  10: F=-35918.583893 eV  dr2=7.67e-5  M=0.000 μB ∫|m|=0.034 μB
SCF iter  18: F=-35918.584087 eV  dr2=5.00e-12  M=0.000 μB ∫|m|=0.000 μB
SCF converged after 18 iterations
Magnetization: 0.0000 μB (72.0000 up, 72.0000 down)
Absolute magnetization: 0.0000 μB (∫|ρ↑−ρ↓|, with the PAW one-centre terms)
E sigma→0 (E₀):  -35918.584087 eV

Our DFT code, spin-polarised r²SCAN, polymorph S420, seeded moments: opposed 1 (some lines and columns)
Crystal: 24 atoms, lattice volume = 227.684 Å³
Starting moments: Σ|m| = 24 μB on 24 of 24 sites
SCF iter   1: F=-35903.033616 eV  dr2=2.51e1  M=0.000 μB ∫|m|=3.998 μB
SCF iter   2: F=-35914.047616 eV  dr2=7.58e0  M=0.000 μB ∫|m|=3.263 μB
SCF iter  10: F=-35918.583325 eV  dr2=6.29e-5  M=0.000 μB ∫|m|=0.086 μB
SCF iter  19: F=-35918.584087 eV  dr2=5.03e-12  M=0.000 μB ∫|m|=0.000 μB
SCF converged after 19 iterations
Magnetization: 0.0000 μB (72.0000 up, 72.0000 down)
Absolute magnetization: 0.0000 μB (∫|ρ↑−ρ↓|, with the PAW one-centre terms)
E sigma→0 (E₀):  -35918.584087 eV

Our DFT code, spin-polarised r²SCAN, polymorph S420, seeded moments: opposed 2 (some lines and columns)
Crystal: 24 atoms, lattice volume = 227.684 Å³
Starting moments: Σ|m| = 24 μB on 24 of 24 sites
SCF iter   1: F=-35903.301953 eV  dr2=2.53e1  M=0.000 μB ∫|m|=2.995 μB
SCF iter   2: F=-35914.326423 eV  dr2=7.65e0  M=0.000 μB ∫|m|=2.315 μB
SCF iter  10: F=-35918.583118 eV  dr2=3.02e-5  M=0.000 μB ∫|m|=0.081 μB
SCF iter  19: F=-35918.584087 eV  dr2=5.79e-12  M=0.000 μB ∫|m|=0.000 μB
SCF converged after 19 iterations
Magnetization: 0.0000 μB (72.0000 up, 72.0000 down)
Absolute magnetization: 0.0000 μB (∫|ρ↑−ρ↓|, with the PAW one-centre terms)
E sigma→0 (E₀):  -35918.584087 eV
